# A search for the full decomposition for F1-1: NaTi3Al3Br4Cl18

Its self-consistent runs, the preliminary ones and those for corrections included. Energies and band edges depend on the cutoff and k-points, and different programs and functionals share no zero
| Program | Functional | Cutoff (eV) | Cell | Å³/atom | k-points | Energy (eV) | Pressure (GPa) | Largest force (eV/Å) |
| --- | --- | --- | --- | --- | --- | --- | --- | --- |
| VASP | r2scan+rvv10 (spin) | 500 | Al2Cl6 | 23.425 | 10 | −62.46462 |  | 0.0332 |
| VASP | r2scan+rvv10 | 600 | Al2Cl6 | 21.958 | 10 | −62.51105 | 0.024 | 0.0033 |
| VASP | r2scan+rvv10 | 600 | Al2Cl6 | 21.958 | 39 | −62.51158 | 0.114 | 0.0037 |
| VASP | r2scan+rvv10 (spin) | 500 | Ti8Br32 | 38.163 | 2 | −590.49854 |  | 0.1229 |
| VASP | r2scan+rvv10 | 600 | Ti8Br32 | 34.184 | 2 | −590.97671 | −0.006 | 0.0015 |
| VASP | r2scan+rvv10 | 600 | Ti8Br32 | 34.184 | 4 | −590.97827 | 0.026 | 0.0019 |
| VASP | r2scan+rvv10 (spin) | 500 | Ti2Cl8 | 28.034 | 9 | −94.36588 |  | 0.0853 |
| VASP | r2scan+rvv10 | 600 | Ti2Cl8 | 24.652 | 7 | −94.53747 | −0.017 | 0.0040 |
| VASP | r2scan+rvv10 | 600 | Ti2Cl8 | 24.459 | 8 | −94.53866 | 0.023 | 0.0045 |
| VASP | r2scan+rvv10 | 600 | Ti2Cl8 | 24.459 | 32 | −94.53924 | 0.150 | 0.0034 |
| VASP | r2scan+rvv10 (spin) | 500 | Ti2Br2Cl6 | 33.836 | 10 | −107.60960 |  | 0.0564 |
| VASP | r2scan+rvv10 | 600 | Ti2Br2Cl6 | 30.401 | 6 | −107.71948 | −0.014 | 0.0067 |
| VASP | r2scan+rvv10 | 600 | Ti2Br2Cl6 | 30.401 | 25 | −107.71940 | 0.058 | 0.0062 |
| VASP | r2scan+rvv10 (spin) | 500 | Ti4Cl16 | 32.491 | 6 | −188.58104 |  | 0.0439 |
| VASP | r2scan+rvv10 | 600 | Ti4Cl16 | 28.612 | 4 | −188.85053 | −0.004 | 0.0057 |
| VASP | r2scan+rvv10 | 600 | Ti4Cl16 | 28.612 | 15 | −188.84979 | 0.092 | 0.0081 |
| VASP | r2scan+rvv10 (spin) | 500 | Ti4Al8 | 15.707 | 6 | −118.53958 |  | 0.0802 |
| VASP | r2scan+rvv10 | 600 | Ti4Al8 | 15.629 | 10 | −118.54473 | 0.004 | 0.0012 |
| VASP | r2scan+rvv10 (spin) | 500 | Ti4Al8 | 15.629 | 21 | −118.51830 |  | 0.0294 |
| VASP | r2scan+rvv10 | 500 | Ti4Al8 | 15.629 | 21 | −118.51830 |  | 0.0289 |
| VASP | r2scan+rvv10 | 600 | Ti4Al8 | 15.629 | 35 | −118.60953 | −0.077 | 0.0589 |
| VASP | r2scan+rvv10 (spin) | 500 | Na1Br1 | 26.321 | 10 | −19.96829 |  | 0.0000 |
| VASP | r2scan+rvv10 | 600 | Na1Br1 | 25.461 | 8 | −19.97009 | 0.025 | 0.0000 |
| VASP | r2scan+rvv10 | 600 | Na1Br1 | 25.461 | 20 | −19.97332 | 0.043 | 0.0000 |
| VASP | r2scan+rvv10 (spin) | 500 | Ti1Br2 | 25.173 | 12 | −44.88206 |  | 0.2161 |
| VASP | r2scan+rvv10 (spin) | 600 | Ti1Br2 | 26.558 | 17 | −45.10268 | 0.029 | 0.0052 |
| VASP | r2scan+rvv10 (spin) | 600 | Ti1Br2 | 26.568 | 12 | −45.10275 | −0.007 | 0.0013 |
| VASP | r2scan+rvv10 (spin) | 600 | Ti1Br2 | 26.568 | 38 | −45.10307 | 0.061 | 0.0016 |
| VASP | r2scan+rvv10 | 500 | Ti1Br2 | 26.568 | 24 | −44.30310 |  | 0.0477 |
| VASP | r2scan+rvv10 (spin) | 500 | Ti1Br2 | 26.568 | 24 | −45.08802 |  | 0.0009 |
| VASP | r2scan+rvv10 (spin) | 500 | Ti2Br4 | 26.568 | 25 | −90.25453 |  | 0.0612 |
| VASP | r2scan+rvv10 (spin) | 500 | Ti2Br4 | 26.568 | 14 | −90.17567 |  | 0.0015 |
| VASP | r2scan+rvv10 (spin) | 500 | Ti2Br4 | 26.568 | 28 | −90.25354 |  | 0.0595 |
| VASP | r2scan+rvv10 (spin) | 500 | Ti4Br8 | 26.568 | 13 | −180.50950 |  | 0.0593 |
| VASP | r2scan+rvv10 (spin) | 600 | Ti2Br4 | 26.097 | 13 | −90.29614 | −0.000 | 0.0040 |
| VASP | r2scan+rvv10 (spin) | 600 | Ti2Br4 | 26.097 | 40 | −90.29876 | 0.065 | 0.0050 |
| VASP | r2scan+rvv10 (spin) | 500 | Ti1Br2 | 25.173 | 31 | −44.87629 |  | 0.2030 |
| VASP | r2scan+rvv10 (spin) | 500 | Ti2Br4 | 25.173 | 42 | −89.81649 |  | 0.1798 |
| VASP | r2scan+rvv10 (spin) | 500 | Ti1Br2 | 25.173 | 35 | −44.87805 |  | 0.2173 |
| VASP | r2scan+rvv10 (spin) | 500 | Al5Ti3 | 15.805 | 12 | −81.67396 |  | 0.0837 |
| VASP | r2scan+rvv10 | 600 | Al5Ti3 | 15.694 | 12 | −81.67017 | −0.003 | 0.0344 |
| VASP | r2scan+rvv10 (spin) | 500 | Al5Ti3 | 15.694 | 30 | −81.64384 |  | 0.1895 |
| VASP | r2scan+rvv10 | 500 | Al5Ti3 | 15.694 | 30 | −81.64139 |  | 0.2145 |
| VASP | r2scan+rvv10 (spin) | 600 | Al5Ti3 | 15.694 | 48 | −81.70568 | 0.010 | 0.1912 |
| VASP | r2scan+rvv10 (spin) | 600 | Al5Ti3 | 15.694 | 48 | −81.70568 | 0.014 | 0.1911 |
| VASP | r2scan+rvv10 (spin) | 500 | Ti14Br32 | 25.727 | 3 | −689.78063 |  | 0.6387 |
| VASP | r2scan+rvv10 (spin) | 600 | Ti14Br32 | 24.904 | 5 | −690.55316 | −0.007 | 0.0157 |
| VASP | r2scan+rvv10 (spin) | 600 | Ti14Br32 | 24.904 | 14 | −690.64107 | 0.054 | 0.0927 |
| VASP | r2scan+rvv10 | 500 | Ti14Br32 | 24.904 | 6 | −687.49246 |  | 0.6338 |
| VASP | r2scan+rvv10 (spin) | 500 | Ti14Br32 | 24.904 | 6 | −690.44002 |  | 0.0842 |
| VASP | r2scan+rvv10 (spin) | 500 | Ti14Br32 | 24.904 | 6 | −690.44081 |  | 0.0807 |
| VASP | r2scan+rvv10 (spin) | 500 | Ti14Br32 | 24.904 | 6 | −690.42480 |  | 0.0634 |
| VASP | r2scan+rvv10 (spin) | 600 | Ti14Br32 | 24.904 | 10 | −690.64225 | −0.001 | 0.0784 |
